# Phonons of S5 in DFT: Ba4SnW3O14

Calculated with VASP (r²SCAN+rVV10) and phonopy.

## The displacements

| Run | Atom | Displacement (Å) | Energy above the undisplaced cell (meV) | Restoring force over displacement (eV/Å²) | Electronic steps |
| --- | --- | --- | --- | --- | --- |
| 1 | O 1 | 0.0116 0.0105 −0.0124 | 4.32 | 21.149 | 15 |
| 2 | O 1 | 0.0116 −0.0105 −0.0124 | 1.57 | 5.889 | 13 |
| 3 | O 1 | −0.0153 −0.0083 −0.0098 | 1.21 | 6.710 | 13 |
| 4 | O 5 | 0.0116 0.0105 −0.0124 | 1.50 | 6.605 | 13 |
| 5 | O 5 | 0.0116 −0.0105 −0.0124 | 4.71 | 23.087 | 14 |
| 6 | O 5 | −0.0153 −0.0083 −0.0098 | 3.01 | 12.226 | 13 |
| 7 | O 17 | 0.0116 0.0105 −0.0124 | 2.72 | 12.650 | 12 |
| 8 | O 17 | 0.0116 −0.0105 −0.0124 | 3.37 | 16.492 | 14 |
| 9 | O 17 | −0.0153 −0.0083 −0.0098 | 4.93 | 22.210 | 12 |
| 10 | O 25 | 0.0116 0.0105 −0.0124 | 2.23 | 8.495 | 13 |
| 11 | O 25 | 0.0116 −0.0105 −0.0124 | 3.60 | 17.333 | 14 |
| 12 | O 25 | −0.0153 −0.0083 −0.0098 | 4.21 | 23.636 | 14 |
| 13 | O 29 | 0.0116 0.0105 −0.0124 | 3.03 | 15.484 | 13 |
| 14 | O 29 | 0.0116 −0.0105 −0.0124 | 1.36 | 5.174 | 13 |
| 15 | O 29 | −0.0153 −0.0083 −0.0098 | 0.74 | 3.977 | 14 |
| 16 | O 41 | 0.0116 0.0105 −0.0124 | 2.61 | 10.893 | 13 |
| 17 | O 41 | −0.0153 −0.0083 −0.0098 | 4.21 | 16.526 | 13 |
| 18 | O 45 | 0.0116 0.0105 −0.0124 | 4.23 | 18.860 | 13 |
| 19 | O 45 | −0.0153 −0.0083 −0.0098 | 2.98 | 12.611 | 14 |
| 20 | O 49 | 0.0116 0.0105 −0.0124 | 1.26 | 6.934 | 13 |
| 21 | O 49 | 0.0116 −0.0105 −0.0124 | 4.72 | 23.261 | 13 |
| 22 | O 49 | −0.0153 −0.0083 −0.0098 | 4.48 | 18.268 | 13 |
| 23 | Sn 57 | 0.0116 0.0105 −0.0124 | 3.75 | 14.698 | 13 |
| 24 | Sn 57 | −0.0153 −0.0083 −0.0098 | 2.35 | 10.748 | 13 |
| 25 | Ba 61 | 0.0116 0.0105 −0.0124 | 1.79 | 7.262 | 13 |
| 26 | Ba 61 | −0.0153 −0.0083 −0.0098 | 1.43 | 5.619 | 16 |
| 27 | Ba 65 | 0.0116 0.0105 −0.0124 | 1.47 | 6.222 | 14 |
| 28 | Ba 65 | −0.0153 −0.0083 −0.0098 | 1.73 | 8.342 | 13 |
| 29 | Ba 69 | 0.0116 0.0105 −0.0124 | 1.27 | 5.352 | 13 |
| 30 | Ba 69 | 0.0116 −0.0105 −0.0124 | 1.53 | 5.581 | 13 |
| 31 | Ba 69 | −0.0153 −0.0083 −0.0098 | 1.56 | 4.882 | 14 |
| 32 | W 77 | 0.0116 0.0105 −0.0124 | 10.01 | 46.566 | 14 |
| 33 | W 77 | −0.0153 −0.0083 −0.0098 | 8.33 | 45.199 | 15 |
| 34 | W 81 | 0.0116 0.0105 −0.0124 | 9.84 | 49.225 | 14 |
| 35 | W 81 | 0.0116 −0.0105 −0.0124 | 8.64 | 41.609 | 13 |
| 36 | W 81 | −0.0153 −0.0083 −0.0098 | 10.62 | 49.600 | 13 |
| 37 | O 1 | −0.0116 −0.0105 0.0124 | 4.39 | 19.876 | 14 |
| 38 | O 1 | −0.0116 0.0105 0.0124 | 1.26 | 5.696 | 13 |
| 39 | O 1 | 0.0153 0.0083 0.0098 | 1.96 | 6.575 | 12 |
| 40 | O 5 | −0.0116 −0.0105 0.0124 | 1.65 | 6.573 | 14 |
| 41 | O 5 | −0.0116 0.0105 0.0124 | 5.32 | 24.469 | 14 |
| 42 | O 5 | 0.0153 0.0083 0.0098 | 2.30 | 11.778 | 14 |
| 43 | O 17 | −0.0116 −0.0105 0.0124 | 2.85 | 12.613 | 14 |
| 44 | O 17 | −0.0116 0.0105 0.0124 | 3.68 | 16.120 | 12 |
| 45 | O 17 | 0.0153 0.0083 0.0098 | 4.72 | 23.485 | 14 |
| 46 | O 25 | −0.0116 −0.0105 0.0124 | 1.65 | 8.362 | 14 |
| 47 | O 25 | −0.0116 0.0105 0.0124 | 3.71 | 16.658 | 13 |
| 48 | O 25 | 0.0153 0.0083 0.0098 | 5.45 | 22.079 | 13 |
| 49 | O 29 | −0.0116 −0.0105 0.0124 | 3.76 | 15.906 | 12 |
| 50 | O 29 | −0.0116 0.0105 0.0124 | 1.20 | 5.043 | 12 |
| 51 | O 29 | 0.0153 0.0083 0.0098 | 1.36 | 3.956 | 12 |
| 52 | O 41 | −0.0116 −0.0105 0.0124 | 2.28 | 10.945 | 15 |
| 53 | O 41 | 0.0153 0.0083 0.0098 | 2.82 | 16.017 | 12 |
| 54 | O 45 | −0.0116 −0.0105 0.0124 | 3.63 | 17.857 | 12 |
| 55 | O 45 | 0.0153 0.0083 0.0098 | 2.68 | 13.088 | 11 |
| 56 | O 49 | −0.0116 −0.0105 0.0124 | 2.06 | 7.007 | 12 |
| 57 | O 49 | −0.0116 0.0105 0.0124 | 5.39 | 24.723 | 12 |
| 58 | O 49 | 0.0153 0.0083 0.0098 | 3.50 | 18.959 | 13 |
| 59 | Sn 57 | −0.0116 −0.0105 0.0124 | 2.80 | 15.605 | 12 |
| 60 | Sn 57 | 0.0153 0.0083 0.0098 | 2.49 | 10.866 | 13 |
| 61 | Ba 61 | −0.0116 −0.0105 0.0124 | 1.64 | 7.300 | 15 |
| 62 | Ba 61 | 0.0153 0.0083 0.0098 | 1.33 | 5.597 | 15 |
| 63 | Ba 65 | −0.0116 −0.0105 0.0124 | 1.57 | 6.328 | 14 |
| 64 | Ba 65 | 0.0153 0.0083 0.0098 | 2.07 | 8.195 | 15 |
| 65 | Ba 69 | −0.0116 −0.0105 0.0124 | 1.42 | 5.447 | 11 |
| 66 | Ba 69 | −0.0116 0.0105 0.0124 | 1.22 | 5.609 | 12 |
| 67 | Ba 69 | 0.0153 0.0083 0.0098 | 0.92 | 5.002 | 13 |
| 68 | W 77 | −0.0116 −0.0105 0.0124 | 8.99 | 45.933 | 12 |
| 69 | W 77 | 0.0153 0.0083 0.0098 | 10.18 | 44.867 | 12 |
| 70 | W 81 | −0.0116 −0.0105 0.0124 | 10.37 | 49.296 | 15 |
| 71 | W 81 | −0.0116 0.0105 0.0124 | 8.70 | 42.567 | 13 |
| 72 | W 81 | 0.0153 0.0083 0.0098 | 9.65 | 49.171 | 13 |

## The run that the report quotes

```
DAV:   7    -0.173890344477E+04   -0.27626E-03   -0.69605E-03  1760   0.488E-01    0.133E+00
DAV:   8    -0.173890350404E+04   -0.59272E-04   -0.17766E-03  1704   0.283E-01    0.152E-01
DAV:   9    -0.173890346266E+04    0.41387E-04   -0.40118E-04  1664   0.118E-01    0.671E-02
DAV:  10    -0.173890344106E+04    0.21598E-04   -0.13957E-04  1536   0.658E-02    0.726E-02
DAV:  11    -0.173890342769E+04    0.13370E-04   -0.40617E-05  1352   0.346E-02    0.107E-01
DAV:  12    -0.173890342020E+04    0.74861E-05   -0.56839E-06   728   0.237E-02    0.354E-02
DAV:  13    -0.173890341888E+04    0.13196E-05   -0.28143E-06   720   0.143E-02
   1 F= -.17389034E+04 E0= -.17389034E+04  d E =-.159343E-37
```

```
  FREE ENERGIE OF THE ION-ELECTRON SYSTEM (eV)
  ---------------------------------------------------
  free  energy   TOTEN  =     -1738.90341888 eV

  energy  without entropy=    -1738.90341888  energy(sigma->0) =    -1738.90341888
 POSITION                                       TOTAL-FORCE (eV/Angst)
 -----------------------------------------------------------------------------------
     -4.80579     -4.29966     -5.90931        -0.022355      0.012222     -0.017026
      5.84379     -4.29966    -12.75675        -0.080345      0.003229     -0.059480
      3.71163     -4.29966     -5.90703        -0.014447      0.017998     -0.016420
     -2.67362     -4.29966    -12.75903        -0.017070      0.010779     -0.014864
      2.00610     -4.29830    -15.13280         0.035810      0.003369      0.014966
     -0.12607     -4.29830     -8.28308         0.015064      0.004590      0.003649
      4.13264      1.48905     -8.28194         0.028938     -0.020291     -0.006417
     -8.64349     -4.29830     -8.28536         0.022648     -0.005682      0.012899
      1.58508     -1.48769    -12.75789        -0.013479     -0.017831     -0.021491
     -0.54708     -1.48769     -5.90817        -0.023921     -0.005127     -0.021281
     10.10250     -1.48769    -12.75561        -0.010838     -0.003351     -0.010681
     -2.67362     -7.27504    -12.75903        -0.018089     -0.011988     -0.011402
     -4.38478     -1.48905     -8.28422         0.023861      0.011561      0.005259
      6.26481     -1.48905    -15.13166        -0.030678     -0.043456      0.004872
      4.13264     -1.48905     -8.28194         0.018443      0.006589      0.007496
     -2.25261     -1.48905    -15.13394         0.024573      0.004362      0.010892
      3.97376     -2.67142    -14.00705        -0.462928     -0.003779     -0.057056
      1.84159     -2.67142     -7.15734         0.009609     -0.002700      0.001441
      6.10030      3.11593     -7.15620         0.029091     -0.004887      0.003957
     -0.28495     -8.45877    -14.00819         0.017693     -0.005011      0.004340
     -2.41712     -3.11593     -7.15848         0.008528      0.007213      0.002160
      1.84159      2.67142     -7.15734         0.094393     -0.010004     -0.012578
      6.10030     -3.11593     -7.15620         0.019836      0.006099      0.007008
     -0.28495     -3.11593    -14.00819         0.033286      0.006959      0.006308
     -2.33735     -1.68305    -12.54670        -0.019409     -0.011427     -0.008672
      1.92136     -7.47041    -12.54556        -0.023293     -0.014130     -0.017484
      6.18007     -1.68305    -12.54442        -0.154991     -0.265259     -0.310323
      4.04790     -1.68305     -5.69471        -0.024677     -0.016340     -0.013724
     -0.44665     -1.66949     -8.59016        -0.017042      0.044095     -0.043867
      3.81206      4.11786     -8.58902        -0.010112      0.028165     -0.040879
     -2.57319     -7.45684    -15.44102        -0.012654      0.014653     -0.016671
      1.68552     -1.66949    -15.43988        -0.003725      0.007728     -0.013887
     -2.33735     -9.89165    -12.54670        -0.021540      0.013298     -0.005992
      1.92136     -4.10430    -12.54556        -0.013862      0.020442     -0.022254
     -0.21081     -4.10430     -5.69585        -0.033705      0.035390     -0.026006
      4.04790      1.68305     -5.69471        -0.018210      0.005686     -0.006260
      5.94423     -4.11786    -15.43874        -0.052674     -0.019199     -0.028375
      3.81206     -4.11786     -8.58902        -0.017036     -0.019094     -0.025409
     -2.57319     -4.11786    -15.44102        -0.011525     -0.011977     -0.016237
     -4.70536     -4.11786     -8.59130        -0.013918     -0.019391     -0.024614
     -2.65145     -0.00000     -9.55800         0.044363      0.008718      0.039132
      1.60726     -5.78735     -9.55686         0.015239      0.003244      0.025266
      5.86597     -0.00000     -9.55572         0.018951      0.001795      0.035343
     -6.91016     -5.78735     -9.55914         0.031872     -0.001617      0.036600
      2.13080     -0.00000     -9.24714        -0.023726      0.002036      0.019227
     -0.00137     -0.00000     -2.39743         0.001158     -0.001595      0.018974
      0.00426     -5.78735    -16.09800         0.013374      0.003431      0.019773
     -2.12791     -5.78735     -9.24828        -0.013544      0.000602      0.017287
     -0.41696     -7.15626    -10.92269         0.025934     -0.000292     -0.007679
      3.84175     -1.36891    -10.92155         0.015469      0.010167      0.005767
      1.70958     -1.36891     -4.07184         0.031067      0.005732      0.002209
     -4.67567     -1.36891    -10.92383         0.034903      0.015194      0.009332
     -0.41696     -4.41845    -10.92269         0.029204     -0.001649     -0.004578
      3.84175      1.36891    -10.92155         0.026233     -0.004891     -0.003126
      1.70958      1.36891     -4.07184         0.032720     -0.018728      0.010136
      1.71521     -4.41845    -17.77241         0.035032     -0.005234      0.007221
     -0.58114     -0.00000     -9.83227        -0.024197     -0.051891     -0.002522
      3.67757     -5.78735     -9.83113        -0.018147     -0.004772      0.031283
      7.93628     -0.00000     -9.82999        -0.026061     -0.003138      0.011882
     -4.83985     -5.78735     -9.83341        -0.023577      0.006527      0.017000
      3.76550     -0.00000    -13.28142         0.027065      0.014213      0.021095
      1.63334     -0.00000     -6.43171         0.010102      0.013751      0.013162
     12.28292     -0.00000    -13.27914        -0.007382     -0.003256      0.001151
     -0.49321     -5.78735    -13.28256        -0.005539     -0.003062      0.006935
     -0.53064     -0.00000    -13.57038        -0.011066      0.003170     -0.014735
      3.72806     -5.78735    -13.56924        -0.026737     -0.048723      0.008816
      7.98677     -0.00000    -13.56810        -0.038704     -0.054328      0.003278
      5.85461     -0.00000     -6.71838        -0.011544      0.003654     -0.011939
     -2.61375     -3.00440    -10.15538         0.006481      0.004525      0.008717
      1.64496      2.78295    -10.15424         0.023776      0.022084      0.016139
      5.90367     -3.00440    -10.15310         0.016800      0.028496     -0.028280
     -0.48158     -3.00440    -17.00510         0.000953      0.011013      0.003818
     -2.61375     -8.57030    -10.15538        -0.008870      0.001795     -0.038290
      1.64496     -2.78295    -10.15424         0.014795     -0.013836      0.018736
     -0.48721     -2.78295     -3.30453         0.006855     -0.012223      0.013112
     -6.87246     -2.78295    -10.15652         0.000749     -0.010926     -0.000685
      1.77844     -5.78735    -16.58875        -0.084661     -0.017185     -0.028371
     -0.35373     -5.78735     -9.73903        -0.038214     -0.016209      0.016314
      3.90498     -0.00000     -9.73789        -0.032085      0.001146     -0.012037
      1.77281     -0.00000     -2.88818        -0.065797      0.009802     -0.026310
      5.74512     -2.86632    -13.87761         0.798227      0.407316      0.476774
      3.62824     -2.85801     -7.01805         0.016422      0.007893      0.007118
     -2.75701     -2.85801    -13.87004        -0.001882      0.008984     -0.003234
     -4.88918     -2.85801     -7.02033         0.015248      0.008585      0.009040
     -0.63047     -2.92934     -7.01919         0.030849     -0.046419      0.030619
      3.62824      2.85801     -7.01805        -0.057192     -0.015290      0.008571
     -2.75701     -8.71669    -13.87004         0.008329     -0.009971     -0.008311
      1.50170     -2.92934    -13.86890        -0.052492     -0.012141      0.004375
 -----------------------------------------------------------------------------------
    total drift:                               -0.018650     -0.005162      0.017577
```

## Frequencies at the wave vectors that the supercell holds, in THz

(0.250, 0.250, 0.250): 1.18 1.55 1.68 1.70 1.88 1.96 2.24 2.29 2.46 2.51 2.70 2.86 3.00 3.16 3.38 3.39 3.60 3.67 3.89 4.15 4.27 4.46 4.68 5.11 5.27 5.57 5.72 5.91 6.47 6.73 6.98 7.17 7.61 7.82 7.97 8.04 8.85 9.03 9.70 9.89 10.08 10.52 11.02 11.21 11.62 11.70 12.22 12.41 12.54 12.91 13.31 14.15 16.39 16.66 19.21 19.31 20.98 21.63 21.82 22.59 23.04 23.30 23.87 26.18 26.59 26.90

(0.500, 0.500, 0.500): 1.76 1.79 2.05 2.26 2.39 2.44 2.53 2.62 2.70 2.71 2.85 2.85 3.05 3.17 3.25 3.29 3.33 3.57 3.60 3.99 4.08 4.50 4.62 4.95 5.03 5.60 5.62 5.71 6.49 6.70 7.03 7.10 7.76 8.08 8.39 8.72 9.10 9.25 9.57 9.89 10.10 10.26 11.17 11.30 11.48 11.94 12.16 12.41 12.53 12.69 13.13 13.98 16.27 16.59 18.54 19.03 19.66 21.70 22.09 22.17 23.17 23.35 23.96 26.08 26.31 27.23

Further known sources of error: the phonons' missing dipole–dipole term.
